# Ordering by a cluster expansion and Monte Carlo: NaTi3Al3Br4Cl18

DFT here is VASP in r²SCAN+rVV10.

## The cells

The lattice of NaTi3Al3Br4Cl18 (F2), in its primitive cell (Å, degrees and fractional coordinates), with the shared sites' fillings Cl 0.818, Br 0.182
P1; a 6.473, b 16.594, c 17.955, α 65.0, β 86.9, γ 85.0
Na 0.267 0.318 0.705
Al 0.444 0.524 0.575
Al 0.176 0.442 0.436
Al 0.848 0.622 0.266
Ti 0.062 0.307 0.194
Ti 0.524 0.633 0.002
Ti 0.474 0.420 0.875
Cl/Br 0.095 0.839 0.052
Cl/Br 0.924 0.199 0.177
Cl/Br 0.032 0.591 0.180
Cl/Br 0.710 0.608 0.907
Cl/Br 0.384 0.265 0.234
Cl/Br 0.523 0.645 0.243
Cl/Br 0.249 0.068 0.957
Cl/Br 0.354 0.304 0.865
Cl/Br 0.920 0.236 0.796
Cl/Br 0.220 0.521 0.858
Cl/Br 0.618 0.398 0.607
Cl/Br 0.717 0.473 0.782
Cl/Br 0.540 0.514 0.117
Cl/Br 0.059 0.426 0.076
Cl/Br 0.481 0.144 0.084
Cl/Br 0.646 0.744 0.017
Cl/Br 0.201 0.668 0.963
Cl/Br 0.601 0.372 0.998
Cl/Br 0.877 0.337 0.286
Cl/Br 0.358 0.416 0.347
Cl/Br 0.184 0.505 0.658
Cl/Br 0.852 0.496 0.390
Na 0.298 0.805 0.202
Al 0.365 0.026 0.090
Al 0.143 0.952 0.938
Al 0.814 0.133 0.767
Ti 0.039 0.814 0.703
Ti 0.519 0.129 0.500
Ti 0.332 0.873 0.422
Cl/Br 0.126 0.335 0.552
Cl/Br 0.905 0.705 0.689
Cl/Br 0.006 0.101 0.683
Cl/Br 0.699 0.093 0.411
Cl/Br 0.362 0.774 0.740
Cl/Br 0.488 0.154 0.743
Cl/Br 0.294 0.559 0.450
Cl/Br 0.514 0.836 0.331
Cl/Br 0.963 0.723 0.296
Cl/Br 0.206 0.013 0.359
Cl/Br 0.593 0.918 0.105
Cl/Br 0.078 0.784 0.471
Cl/Br 0.517 0.016 0.621
Cl/Br 0.029 0.932 0.584
Cl/Br 0.622 0.634 0.548
Cl/Br 0.661 0.240 0.510
Cl/Br 0.199 0.169 0.459
Cl/Br 0.539 0.862 0.518
Cl/Br 0.856 0.845 0.795
Cl/Br 0.334 0.929 0.850
Cl/Br 0.101 0.978 0.169
Cl/Br 0.821 0.008 0.891

The last line of VASP's OSZICAR on the fine mesh, in eV for the primitive cell
F2-1, 58 atoms: 1 F= -.54929517E+03 E0= -.54929517E+03  d E =-.515944E-18
F2-251, 58 atoms: 1 F= -.54924646E+03 E0= -.54924646E+03  d E =-.123517E-15
F2-411, 58 atoms: 1 F= -.54923017E+03 E0= -.54923017E+03  d E =-.513207E-31
F2-568, 58 atoms: 1 F= -.54920533E+03 E0= -.54920533E+03  d E =-.398288E-15
O5, 58 atoms: 1 F= -.54919959E+03 E0= -.54919959E+03  d E =-.211417E-18
F2-679, 58 atoms: 1 F= -.54919685E+03 E0= -.54919685E+03  d E =-.482595E-54
O7, 58 atoms: 1 F= -.54919537E+03 E0= -.54919537E+03  d E =-.252864E-54
O8, 58 atoms: 1 F= -.54917744E+03 E0= -.54917744E+03  d E =-.364781E-15
O9, 58 atoms: 1 F= -.54916603E+03 E0= -.54916603E+03  d E =-.742638E-40
F2-799, 58 atoms: 1 F= -.54916317E+03 E0= -.54916317E+03  d E =-.287171E-37
O11, 58 atoms: 1 F= -.54916055E+03 E0= -.54916055E+03  d E =-.807592E-41
O12, 58 atoms: 1 F= -.54908941E+03 E0= -.54908941E+03  d E =-.776732E-42
O13, 58 atoms: 1 F= -.54905802E+03 E0= -.54905802E+03  d E =-.901936E-11
O14, 58 atoms: 1 F= -.54895129E+03 E0= -.54895129E+03  d E =-.373283E-48
O15, 58 atoms: 1 F= -.54893435E+03 E0= -.54893435E+03  d E =-.157603E-11

Orderings in DFT, in meV per atom from the lowest. Those without an earlier name are named O with their rank
| Ordering | Atoms | Space group | Volume (Å³/atom) | Gap in r²SCAN+rVV10 (eV) | DFT | Predicted with it left out |
| --- | --- | --- | --- | --- | --- | --- |
| F2-1 | 58 | P1 | 29.91 | 2.776 | 0.00 | 0.54 |
| F2-251 | 58 | P1 | 29.94 | 2.971 | 0.84 | 1.35 |
| F2-411 | 58 | P1 | 29.89 | 2.801 | 1.12 | 1.03 |
| F2-568 | 58 | P1 | 30.07 | 2.985 | 1.55 | 1.16 |
| O5 | 58 | P1 | 30.11 | 2.693 | 1.65 | 1.77 |
| F2-679 | 58 | P1 | 30.01 | 2.953 | 1.70 | 1.61 |
| O7 | 58 | P1 | 29.93 | 2.961 | 1.72 | 1.28 |
| O8 | 58 | P1 | 30.03 | 2.667 | 2.03 | 1.86 |
| O9 | 58 | P1 | 30.01 | 2.843 | 2.23 | 2.16 |
| F2-799 | 58 | P1 | 30.05 | 2.817 | 2.28 | 2.79 |
| O11 | 58 | P1 | 29.94 | 2.880 | 2.32 | 2.15 |
| O12 | 58 | P1 | 29.93 | 2.853 | 3.55 | 3.33 |
| O13 | 58 | P1 | 29.79 | 2.952 | 4.09 | 3.89 |
| O14 | 58 | P1 | 29.90 | 2.911 | 5.93 | 5.56 |
| O15 | 58 | P1 | 29.99 | 2.650 | 6.22 | 6.95 |

## The lowest new orderings as DFT relaxed them

O5: a 6.495, b 16.604, c 17.961, α 64.9, β 86.7, γ 84.8
Na 0.267 0.317 0.703
Al 0.446 0.521 0.575
Al 0.175 0.444 0.437
Al 0.851 0.624 0.269
Ti 0.059 0.307 0.193
Ti 0.515 0.628 0.009
Ti 0.481 0.414 0.876
Cl 0.091 0.844 0.049
Cl 0.921 0.202 0.176
Cl 0.032 0.593 0.183
Br 0.717 0.600 0.910
Cl 0.376 0.264 0.232
Cl 0.528 0.646 0.249
Cl 0.246 0.070 0.959
Cl 0.360 0.300 0.864
Cl 0.920 0.239 0.795
Cl 0.230 0.514 0.860
Cl 0.614 0.395 0.606
Cl 0.720 0.467 0.781
Cl 0.533 0.510 0.124
Cl 0.060 0.425 0.076
Cl 0.468 0.140 0.089
Br 0.641 0.747 0.022
Cl 0.198 0.663 0.968
Cl 0.606 0.363 0.998
Cl 0.878 0.339 0.284
Cl 0.353 0.419 0.348
Cl 0.191 0.502 0.659
Cl 0.856 0.499 0.392
Na 0.292 0.805 0.198
Al 0.357 0.026 0.091
Al 0.139 0.957 0.938
Al 0.814 0.137 0.767
Ti 0.044 0.816 0.702
Ti 0.516 0.138 0.498
Ti 0.337 0.870 0.416
Cl 0.124 0.337 0.552
Br 0.910 0.698 0.687
Cl 0.002 0.105 0.684
Cl 0.694 0.103 0.408
Br 0.383 0.774 0.742
Cl 0.491 0.156 0.745
Cl 0.296 0.558 0.452
Cl 0.507 0.832 0.324
Cl 0.970 0.723 0.297
Br 0.200 0.015 0.349
Cl 0.584 0.920 0.104
Cl 0.096 0.778 0.470
Cl 0.516 0.025 0.618
Br 0.033 0.940 0.577
Cl 0.627 0.628 0.548
Cl 0.657 0.246 0.509
Cl 0.199 0.177 0.458
Br 0.568 0.863 0.511
Br 0.852 0.850 0.800
Cl 0.330 0.936 0.850
Cl 0.095 0.975 0.167
Cl 0.821 0.014 0.892
Energy 1.65 meV per atom.

O7: a 6.472, b 16.544, c 17.976, α 64.9, β 86.9, γ 84.9
Na 0.261 0.318 0.702
Al 0.451 0.525 0.571
Al 0.179 0.444 0.435
Al 0.854 0.627 0.267
Ti 0.073 0.305 0.192
Ti 0.522 0.639 1.000
Ti 0.469 0.421 0.870
Cl 0.093 0.843 0.051
Cl 0.934 0.199 0.175
Cl 0.039 0.598 0.182
Cl 0.704 0.612 0.906
Cl 0.390 0.262 0.232
Cl 0.531 0.649 0.244
Cl 0.250 0.069 0.960
Cl 0.355 0.304 0.861
Cl 0.916 0.241 0.797
Cl 0.212 0.517 0.864
Cl 0.612 0.397 0.607
Cl 0.697 0.482 0.773
Br 0.543 0.511 0.122
Cl 0.073 0.424 0.076
Cl 0.478 0.140 0.089
Cl 0.644 0.749 0.016
Cl 0.200 0.673 0.963
Br 0.626 0.368 0.996
Br 0.877 0.338 0.289
Cl 0.356 0.418 0.347
Br 0.170 0.513 0.656
Cl 0.859 0.501 0.389
Na 0.292 0.805 0.199
Al 0.364 0.025 0.091
Al 0.141 0.955 0.939
Al 0.811 0.138 0.770
Ti 0.039 0.811 0.700
Ti 0.512 0.133 0.502
Ti 0.340 0.862 0.424
Cl 0.122 0.339 0.550
Cl 0.888 0.704 0.689
Cl 0.000 0.107 0.687
Br 0.702 0.094 0.408
Cl 0.357 0.766 0.738
Cl 0.487 0.156 0.748
Cl 0.306 0.559 0.447
Cl 0.506 0.825 0.332
Cl 0.970 0.726 0.297
Br 0.206 0.008 0.355
Cl 0.589 0.917 0.106
Cl 0.092 0.773 0.477
Br 0.511 0.012 0.629
Cl 0.034 0.927 0.582
Cl 0.640 0.631 0.541
Cl 0.652 0.243 0.512
Cl 0.193 0.172 0.462
Cl 0.553 0.856 0.515
Br 0.858 0.849 0.797
Cl 0.331 0.933 0.852
Cl 0.101 0.976 0.168
Cl 0.822 0.013 0.893
Energy 1.72 meV per atom.

## Every temperature

Canonical Monte Carlo (mchammer), cooling 16 boxes of 6×4×2 cells with 2112 shared sites, for about 32 kept sweeps at each temperature. Energies are from the lowest ordering in DFT, and ± is the standard error over the boxes. Vibrations are left out. The random limit, as the mean of 60 random fillings of one box, has 6.53 meV per atom (its height over that ordering's fitted energy varies by ± 0.40 over refits), and an entropy of 0.3597 k per atom, from which the rest is integrated. Its error grows on cooling, and can take it below zero
| T (K) | Energy (meV/atom) | Heat capacity (k per shared site) | Entropy (k/atom) | Free energy (meV/atom) |
| --- | --- | --- | --- | --- |
| 40000 | 6.49 ± 0.01 | 0.000 ± 0.000 | 0.3597 | −1233.32 |
| 16000 | 6.42 ± 0.01 | 0.000 ± 0.000 | 0.3597 | −489.46 |
| 9000 | 6.32 ± 0.01 | 0.000 ± 0.000 | 0.3595 | −272.53 |
| 6000 | 6.18 ± 0.01 | 0.001 ± 0.000 | 0.3593 | −179.60 |
| 4000 | 6.00 ± 0.01 | 0.002 ± 0.000 | 0.3589 | −117.71 |
| 3000 | 5.81 ± 0.01 | 0.003 ± 0.000 | 0.3583 | −86.80 |
| 2400 | 5.64 ± 0.01 | 0.005 ± 0.000 | 0.3575 | −68.30 |
| 2000 | 5.45 ± 0.01 | 0.007 ± 0.001 | 0.3565 | −55.99 |
| 1700 | 5.26 ± 0.01 | 0.011 ± 0.001 | 0.3553 | −46.79 |
| 1450 | 5.04 ± 0.01 | 0.017 ± 0.001 | 0.3536 | −39.15 |
| 1200 | 4.75 ± 0.01 | 0.022 ± 0.001 | 0.3511 | −31.56 |
| 1050 | 4.52 ± 0.02 | 0.026 ± 0.002 | 0.3487 | −27.03 |
| 900 | 4.24 ± 0.01 | 0.036 ± 0.003 | 0.3453 | −22.55 |
| 780 | 3.92 ± 0.01 | 0.043 ± 0.003 | 0.3409 | −19.00 |
| 680 | 3.61 ± 0.01 | 0.052 ± 0.003 | 0.3360 | −16.08 |
| 600 | 3.29 ± 0.01 | 0.065 ± 0.005 | 0.3302 | −13.78 |
| 520 | 2.94 ± 0.01 | 0.073 ± 0.004 | 0.3230 | −11.53 |
| 450 | 2.59 ± 0.01 | 0.087 ± 0.007 | 0.3145 | −9.60 |
| 390 | 2.25 ± 0.01 | 0.086 ± 0.006 | 0.3049 | −8.00 |
| 340 | 1.93 ± 0.01 | 0.092 ± 0.005 | 0.2947 | −6.71 |
| 300 | 1.67 ± 0.01 | 0.093 ± 0.006 | 0.2853 | −5.71 |
| 260 | 1.38 ± 0.01 | 0.107 ± 0.006 | 0.2734 | −4.74 |
| 225 | 1.13 ± 0.00 | 0.117 ± 0.006 | 0.2612 | −3.93 |
| 195 | 0.91 ± 0.01 | 0.108 ± 0.009 | 0.2488 | −3.27 |
| 170 | 0.72 ± 0.00 | 0.121 ± 0.007 | 0.2367 | −2.75 |
| 145 | 0.51 ± 0.00 | 0.110 ± 0.007 | 0.2209 | −2.26 |
| 125 | 0.31 ± 0.00 | 0.137 ± 0.011 | 0.2043 | −1.89 |
| 105 | 0.12 ± 0.00 | 0.151 ± 0.008 | 0.1846 | −1.55 |
| 98 | 0.04 ± 0.00 | 0.152 ± 0.004 | 0.1751 | −1.44 |
| 94 | 0.00 ± 0.00 | 0.155 ± 0.008 | 0.1702 | −1.38 |
| 90 | −0.05 ± 0.00 | 0.172 ± 0.009 | 0.1646 | −1.33 |
| 86 | −0.10 ± 0.00 | 0.174 ± 0.007 | 0.1579 | −1.27 |
| 83 | −0.13 ± 0.00 | 0.184 ± 0.008 | 0.1530 | −1.23 |
| 79 | −0.18 ± 0.00 | 0.184 ± 0.011 | 0.1464 | −1.18 |
| 75 | −0.23 ± 0.00 | 0.187 ± 0.010 | 0.1385 | −1.13 |
| 71 | −0.29 ± 0.00 | 0.199 ± 0.012 | 0.1297 | −1.08 |
| 68 | −0.33 ± 0.00 | 0.216 ± 0.011 | 0.1235 | −1.05 |
| 64 | −0.38 ± 0.00 | 0.158 ± 0.009 | 0.1148 | −1.01 |
| 62 | −0.41 ± 0.00 | 0.165 ± 0.012 | 0.1085 | −0.99 |
| 60 | −0.43 ± 0.00 | 0.175 ± 0.011 | 0.1047 | −0.97 |
| 50 | −0.54 ± 0.00 | 0.116 ± 0.012 | 0.0804 | −0.89 |
| 40 | −0.62 ± 0.00 | 0.053 ± 0.006 | 0.0602 | −0.83 |

Order of Cl/Br in those boxes. The strongest wave's share of the occupations' variance, and the correlation beyond a quarter of the box along each axis (a root mean square), are near 0 without long-range order. Both leave out the order that comes from each element's preference for kinds of site, which the next table has, so they are also 0 in a crystal that is fully ordered in that way
| T (K) | Strongest wave | Far along a | Far along b | Far along c |
| --- | --- | --- | --- | --- |
| 40000 | 0.054 | 0.03 | 0.03 | 0.03 |
| 16000 | 0.054 | 0.03 | 0.03 | 0.03 |
| 9000 | 0.054 | 0.03 | 0.03 | 0.03 |
| 6000 | 0.054 | 0.03 | 0.03 | 0.03 |
| 4000 | 0.054 | 0.03 | 0.03 | 0.03 |
| 3000 | 0.054 | 0.03 | 0.03 | 0.03 |
| 2400 | 0.054 | 0.03 | 0.03 | 0.03 |
| 2000 | 0.053 | 0.03 | 0.03 | 0.03 |
| 1700 | 0.054 | 0.03 | 0.03 | 0.03 |
| 1450 | 0.055 | 0.03 | 0.03 | 0.03 |
| 1200 | 0.054 | 0.03 | 0.03 | 0.03 |
| 1050 | 0.054 | 0.03 | 0.03 | 0.03 |
| 900 | 0.054 | 0.03 | 0.03 | 0.03 |
| 780 | 0.052 | 0.03 | 0.03 | 0.03 |
| 680 | 0.053 | 0.03 | 0.03 | 0.03 |
| 600 | 0.053 | 0.03 | 0.03 | 0.03 |
| 520 | 0.051 | 0.03 | 0.03 | 0.03 |
| 450 | 0.051 | 0.03 | 0.03 | 0.03 |
| 390 | 0.051 | 0.03 | 0.03 | 0.03 |
| 340 | 0.050 | 0.03 | 0.03 | 0.03 |
| 300 | 0.049 | 0.03 | 0.03 | 0.03 |
| 260 | 0.049 | 0.03 | 0.03 | 0.03 |
| 225 | 0.047 | 0.03 | 0.03 | 0.03 |
| 195 | 0.046 | 0.03 | 0.03 | 0.03 |
| 170 | 0.045 | 0.03 | 0.03 | 0.03 |
| 145 | 0.045 | 0.03 | 0.03 | 0.03 |
| 125 | 0.045 | 0.03 | 0.03 | 0.03 |
| 105 | 0.043 | 0.03 | 0.03 | 0.03 |
| 98 | 0.042 | 0.03 | 0.03 | 0.03 |
| 94 | 0.042 | 0.03 | 0.03 | 0.03 |
| 90 | 0.041 | 0.03 | 0.03 | 0.03 |
| 86 | 0.041 | 0.03 | 0.03 | 0.03 |
| 83 | 0.040 | 0.03 | 0.03 | 0.03 |
| 79 | 0.040 | 0.03 | 0.03 | 0.03 |
| 75 | 0.039 | 0.03 | 0.03 | 0.03 |
| 71 | 0.038 | 0.03 | 0.03 | 0.03 |
| 68 | 0.038 | 0.03 | 0.03 | 0.03 |
| 64 | 0.036 | 0.03 | 0.03 | 0.03 |
| 62 | 0.034 | 0.03 | 0.03 | 0.03 |
| 60 | 0.034 | 0.03 | 0.03 | 0.03 |
| 50 | 0.029 | 0.02 | 0.02 | 0.03 |
| 40 | 0.024 | 0.02 | 0.02 | 0.02 |

The three sizes side by side, as 6×1×1 / 6×2×2 / 6×4×2 cells, with about 547 / 92 / 32 kept sweeps at each temperature. A larger box whose energy stays above a smaller one's may have fallen out of equilibrium, and its entropy is then too high
| T (K) | Energy (meV/atom) | Heat capacity (k per shared site) | Strongest wave of Cl/Br |
| --- | --- | --- | --- |
| 40000 | 6.50 / 6.48 / 6.49 | 0.00 / 0.00 / 0.00 | 0.36 / 0.10 / 0.05 |
| 16000 | 6.41 / 6.41 / 6.42 | 0.00 / 0.00 / 0.00 | 0.36 / 0.10 / 0.05 |
| 9000 | 6.31 / 6.31 / 6.32 | 0.00 / 0.00 / 0.00 | 0.36 / 0.10 / 0.05 |
| 6000 | 6.16 / 6.19 / 6.18 | 0.00 / 0.00 / 0.00 | 0.36 / 0.10 / 0.05 |
| 4000 | 6.01 / 6.00 / 6.00 | 0.00 / 0.00 / 0.00 | 0.36 / 0.10 / 0.05 |
| 3000 | 5.82 / 5.84 / 5.81 | 0.00 / 0.00 / 0.00 | 0.36 / 0.10 / 0.05 |
| 2400 | 5.62 / 5.64 / 5.64 | 0.01 / 0.01 / 0.00 | 0.36 / 0.10 / 0.05 |
| 2000 | 5.43 / 5.47 / 5.45 | 0.01 / 0.01 / 0.01 | 0.36 / 0.10 / 0.05 |
| 1700 | 5.28 / 5.28 / 5.26 | 0.01 / 0.01 / 0.01 | 0.36 / 0.10 / 0.05 |
| 1450 | 5.01 / 5.04 / 5.04 | 0.01 / 0.02 / 0.02 | 0.36 / 0.10 / 0.05 |
| 1200 | 4.75 / 4.76 / 4.75 | 0.02 / 0.02 / 0.02 | 0.36 / 0.10 / 0.05 |
| 1050 | 4.51 / 4.52 / 4.52 | 0.03 / 0.03 / 0.03 | 0.35 / 0.10 / 0.05 |
| 900 | 4.19 / 4.22 / 4.24 | 0.03 / 0.03 / 0.04 | 0.35 / 0.10 / 0.05 |
| 780 | 3.88 / 3.92 / 3.92 | 0.04 / 0.04 / 0.04 | 0.35 / 0.10 / 0.05 |
| 680 | 3.59 / 3.60 / 3.61 | 0.05 / 0.05 / 0.05 | 0.34 / 0.10 / 0.05 |
| 600 | 3.28 / 3.31 / 3.29 | 0.06 / 0.06 / 0.07 | 0.34 / 0.10 / 0.05 |
| 520 | 2.90 / 2.94 / 2.94 | 0.07 / 0.08 / 0.07 | 0.33 / 0.10 / 0.05 |
| 450 | 2.57 / 2.59 / 2.59 | 0.09 / 0.08 / 0.09 | 0.33 / 0.09 / 0.05 |
| 390 | 2.22 / 2.26 / 2.25 | 0.09 / 0.09 / 0.09 | 0.32 / 0.09 / 0.05 |
| 340 | 1.90 / 1.92 / 1.93 | 0.10 / 0.10 / 0.09 | 0.32 / 0.09 / 0.05 |
| 300 | 1.65 / 1.66 / 1.67 | 0.10 / 0.10 / 0.09 | 0.31 / 0.09 / 0.05 |
| 260 | 1.36 / 1.37 / 1.38 | 0.11 / 0.11 / 0.11 | 0.31 / 0.09 / 0.05 |
| 225 | 1.12 / 1.13 / 1.13 | 0.11 / 0.11 / 0.12 | 0.30 / 0.09 / 0.05 |
| 195 | 0.90 / 0.91 / 0.91 | 0.12 / 0.12 / 0.11 | 0.29 / 0.08 / 0.05 |
| 170 | 0.70 / 0.70 / 0.72 | 0.12 / 0.12 / 0.12 | 0.28 / 0.08 / 0.05 |
| 145 | 0.49 / 0.51 / 0.51 | 0.13 / 0.13 / 0.11 | 0.27 / 0.08 / 0.04 |
| 125 | 0.31 / 0.32 / 0.31 | 0.14 / 0.14 / 0.14 | 0.26 / 0.08 / 0.04 |
| 105 | 0.10 / 0.12 / 0.12 | 0.16 / 0.16 / 0.15 | 0.24 / 0.08 / 0.04 |
| 98 | 0.03 / 0.04 / 0.04 | 0.16 / 0.17 / 0.15 | 0.24 / 0.07 / 0.04 |
| 94 | −0.01 / −0.01 / 0.00 | 0.18 / 0.17 / 0.16 | 0.23 / 0.07 / 0.04 |
| 90 | −0.06 / −0.06 / −0.05 | 0.18 / 0.17 / 0.17 | 0.23 / 0.07 / 0.04 |
| 86 | −0.11 / −0.10 / −0.10 | 0.18 / 0.18 / 0.17 | 0.23 / 0.07 / 0.04 |
| 83 | −0.14 / −0.14 / −0.13 | 0.19 / 0.18 / 0.18 | 0.22 / 0.07 / 0.04 |
| 79 | −0.19 / −0.18 / −0.18 | 0.19 / 0.19 / 0.18 | 0.22 / 0.07 / 0.04 |
| 75 | −0.24 / −0.24 / −0.23 | 0.19 / 0.21 / 0.19 | 0.21 / 0.07 / 0.04 |
| 71 | −0.29 / −0.29 / −0.29 | 0.20 / 0.20 / 0.20 | 0.20 / 0.07 / 0.04 |
| 68 | −0.33 / −0.33 / −0.33 | 0.19 / 0.18 / 0.22 | 0.19 / 0.06 / 0.04 |
| 64 | −0.38 / −0.38 / −0.38 | 0.19 / 0.18 / 0.16 | 0.18 / 0.06 / 0.04 |
| 62 | −0.41 / −0.41 / −0.41 | 0.20 / 0.20 / 0.17 | 0.17 / 0.06 / 0.03 |
| 60 | −0.44 / −0.43 / −0.43 | 0.18 / 0.23 / 0.18 | 0.17 / 0.06 / 0.03 |
| 50 | −0.55 / −0.55 / −0.54 | 0.15 / 0.15 / 0.12 | 0.13 / 0.05 / 0.03 |
| 40 | −0.63 / −0.63 / −0.62 | 0.10 / 0.09 / 0.05 | 0.10 / 0.04 / 0.02 |
